# Powder patterns and thermal motion: Cs8Sr2Mn2HgPb3Br24, polymorph S369

DFT here is VASP in r²SCAN+rVV10.

The nominal charges in Cs8Sr2Mn2HgPb3Br24 are Cs +1, Sr +2, Mn +2, Hg +2, Pb +2 and Br -1.

Conventional cell of polymorph S369 in DFT, without thermal expansion
| Space group | a (Å) | b | c | α (°) | β | γ |
| --- | --- | --- | --- | --- | --- | --- |
| Pm | 13.534 | 7.943 | 14.484 | 90.0 | 107.1 | 90.0 |

Its highest X-ray peaks from 2θ = 3.1° to 70°, simulated for a wavelength of 1.5406 Å and lines 0.12° wide, each given by the reflection that adds the most at its top
| h k l | d (Å) | 2θ (°) | Peak's height (highest = 100) |
| --- | --- | --- | --- |
| 1 1 −1 | 6.487 | 13.64 | 38 |
| 1 1 2 | 4.506 | 19.69 | 28 |
| 0 2 0 | 3.971 | 22.37 | 25 |
| 3 1 −1 | 3.922 | 22.65 | 54 |
| 2 2 1 | 3.177 | 28.06 | 42 |
| 2 2 −3 | 2.954 | 30.23 | 100 |

Mean square displacements in S369 at 300 K, in the learned potential (Å²)
| Mn | Br | Sr | Cs | Hg | Pb |
| --- | --- | --- | --- | --- | --- |
| 0.0275 | 0.0591 | 0.0280 | 0.0583 | 0.0585 | 0.0314 |

Limits and warnings
Texture, absorption, anomalous scattering and diffuse scattering are left out.
The peaks' angles have no error bar, since the learned potential's relaxed structure is too far from DFT's for their lines to be compared.
No thermal expansion could be calculated for S369, so its cell is the static one, and a warm sample's lines would shift.
The neutron pattern is the nuclei's alone, with no magnetic lines.
Neutrons are strongly absorbed by natural Hg, and that absorption is left out.
For these phonons DFT's structure of S369 was relaxed afresh in the learned potential, which changed it by −1.3% in volume and up to 0.83 Å in an atom's place. Only the thermal motion and expansion come from the result, which can differ from the search's structure too.
In the learned potential S369 doesn't keep DFT's structure (Pm). Relaxed and then shaken, it falls by a further 1.4 meV per atom to a distorted one (P1), and its phonons are those of that structure.
With the force constants interpolated between the supercell's own wave vectors, S369 has imaginary modes down to 0.16i THz, which are left out of any sum that meets them. At q = (2/9, 4/9, −4/9) in the conventional cell's reciprocal axes, interpolation gives 0.16i THz, and a supercell that holds that wave vector gives 0.06i THz. That is too slight to show an instability.
In S369 46% of the rms force at 300 K isn't harmonic, so its values at that temperature and above are rough.
No separate long-range electric term is added to the phonons, so the splitting of longitudinal from transverse optical modes is missing at Γ and rough near it.
Fluorescence from Mn would raise the background at this wavelength (copper Kα₁).
